# The study of a defect for S1: Zn3BP3O12

Its self-consistent runs, the preliminary ones and those for corrections included. Energies and band edges depend on the cutoff and k-points, and different programs and functionals share no zero. A gap that is reported also takes in k-points off these meshes
| Program | Functional | Cutoff (eV) | Cell | Å³/atom | k-points | Energy (eV) | Band edges on its mesh (eV) | Pressure (GPa) | Largest force (eV/Å) |
| --- | --- | --- | --- | --- | --- | --- | --- | --- | --- |
| Our DFT code | r2scan+rvv10 | 500 | Zn6B2P6O24 | 11.126 | 11 | −38472.99098 | 4.3915 9.0787 | 0.071 | 0.1122 |
| Our DFT code | r2scan+rvv10 | 500 | Zn6B2P6O24 | 11.124 | 11 | −38472.99328 | 4.3944 9.0890 | 0.002 | 0.0066 |
| Our DFT code | r2scan+rvv10 | 500 | Zn6B2P6O24 | 11.124 | 33 | −38472.99327 | 4.3948 9.0890 | 0.003 | 0.0066 |
| Our DFT code | r2scan (the frozen core as stored) | 500 | Zn6B2P6O24 | 11.124 | 11 | −38489.71630 | 4.3986 9.1556 | 0.903 | 0.0963 |
| Our DFT code | r2scan (the frozen core as stored) | 500 | Zn6B2P6O24 | 11.124 | 33 | −38489.71629 | 4.3989 9.1556 | 0.903 | 0.0963 |
| Our DFT code | r2scan (the frozen core as stored) | 500 | Zn6B2P6O24 | 11.124 | 33 | −38489.71629 | 4.3989 9.1556 |  |  |
| Our DFT code | hse06 (the frozen core as stored) | 500 | Zn6B2P6O24 | 11.124 | 8 | −38396.25485 | 3.4839 9.5970 |  |  |
| Our DFT code | r2scan (the frozen core as stored) | 500 | Zn6B2P6O24 | 11.124 | 17 | −38489.71634 | 4.3963 9.1556 | 0.903 | 0.0963 |
| VASP | r2scan | 420 | Zn6B2P6O24 | 11.124 | 17 | −350.40164 |  | −2.287 | 0.3401 |
| VASP | r2scan+rvv10 | 420 | Zn6B2P6O24 | 11.124 | 17 | −343.10122 |  | −3.291 | 0.2722 |
| Our DFT code | r2scan | 500 | Zn6B2P6O24 | 11.124 | 11 | −38489.74116 | 4.4043 9.1601 | 1.036 | 0.0667 |
| Our DFT code | r2scan | 500 | Zn6B2P6O24 | 11.124 | 33 | −38489.74116 | 4.4045 9.1601 | 1.036 | 0.0667 |
| Our DFT code | r2scan | 500 | Zn6B2P6O24 | 11.124 | 11 | −38489.74116 | 4.4043 9.1601 |  |  |
| VASP | r2scan+rvv10 | 420 | B12 | 7.224 | 32 | −87.84934 |  | 0.041 | 0.0627 |
| VASP | r2scan+rvv10 | 420 | Cu1 | 11.438 | 145 | −10.53634 |  | −1.909 | 0.0000 |
| VASP | r2scan+rvv10 | 420 | P4 | 20.719 | 50 | −35.57264 |  | −1.224 | 0.0404 |
| VASP | r2scan+rvv10 | 420 | Zn2 | 14.347 | 150 | −17.13515 |  | −1.587 | 0.0000 |
| Our DFT code | r2scan+rvv10 (spin) | 500 | B1P1O4 | 10.578 | 26 | −3192.75835 | 2.3220 10.4512 | −1.298 | 0.0307 |
| Our DFT code | r2scan+rvv10 | 500 | B1P1O4 | 10.293 | 21 | −3192.76786 | 2.6000 10.8696 | 0.232 | 0.0437 |
| Our DFT code | r2scan+rvv10 | 500 | B1P1O4 | 10.293 | 87 | −3192.76785 | 2.6222 10.8696 | 0.232 | 0.0436 |
| Our DFT code | r2scan+rvv10 (spin) | 500 | Zn4B6O13 | 9.021 | 8 | −21644.19357 | 5.8467 9.9055 | −0.899 | 0.1274 |
| Our DFT code | r2scan+rvv10 | 500 | Zn4B6O13 | 8.987 | 4 | −21644.20019 | 5.8450 9.9486 | −0.202 | 0.0098 |
| Our DFT code | r2scan+rvv10 | 500 | Zn4B6O13 | 8.987 | 16 | −21644.20015 | 5.8890 9.9486 | −0.200 | 0.0097 |
| Our DFT code | r2scan+rvv10 (spin) | 500 | Zn12P12O42 | 11.162 | 6 | −72902.35357 | 5.1502 9.6342 | −2.506 | 0.3684 |
| Our DFT code | r2scan+rvv10 | 500 | Zn12P12O42 | 10.920 | 4 | −72902.50808 | 5.3648 10.0610 | 0.029 | 0.0274 |
| Our DFT code | r2scan+rvv10 | 500 | Zn12P12O42 | 10.920 | 21 | −72902.50845 | 5.4974 10.0610 | 0.030 | 0.0273 |
| Our DFT code | r2scan+rvv10 (spin) | 500 | Cu1O8P2Zn2 | 11.051 | 38 | −19348.19600 | 6.0993 7.7587 | −1.273 | 0.1579 |
| Our DFT code | r2scan+rvv10 (spin) | 500 | Cu1O8P2Zn2 | 10.872 | 26 | −19348.21430 | 6.3336 8.0798 | 0.094 | 0.0320 |
| Our DFT code | r2scan+rvv10 | 420 | Cu1O8P2Zn2 | 10.872 | 26 | −19347.65445 |  | 0.323 | 0.1125 |
| Our DFT code | r2scan+rvv10 (spin) | 420 | Cu1O8P2Zn2 | 10.872 | 26 | −19348.16525 | 6.3350 8.0811 | 0.113 | 0.0332 |
| Our DFT code | r2scan+rvv10 (spin) | 420 | Cu2O16P4Zn4 | 10.872 | 14 | −38696.32792 | 6.3276 8.0802 | 0.105 | 0.0317 |
| Our DFT code | r2scan+rvv10 (spin) | 420 | Cu1O8P2Zn2 | 10.872 | 26 | −19348.16528 | 6.3582 8.0830 | 0.113 | 0.0332 |
| Our DFT code | r2scan+rvv10 (spin) | 500 | Cu1O8P2Zn2 | 10.872 | 141 | −19348.21438 | 6.4081 8.0782 | 0.095 | 0.0321 |

Its other runs
| Program | Run | Functional | Cutoff or basis | Atoms | k-mesh | Charge | Energy (eV) | Levels round the gap (eV) |
| --- | --- | --- | --- | --- | --- | --- | --- | --- |
| VASP | supercell | pbesol | 420 eV | 114 | one point |  | −785.14186 | 1.291 1.313 5.838 6.407 |
| VASP | supercell | pbesol | 420 eV | 114 | one point | -1 | −782.02410 | 4.444 4.543 5.882 6.450 |
| VASP | supercell | pbesol | 420 eV | 114 | one point | -1 | −781.83212 | 4.568 4.911 5.883 6.449 |
| VASP | supercell | pbesol | 420 eV | 114 | one point | -1 | −781.83876 | 4.529 4.702 5.886 6.464 |
| VASP | supercell | pbesol | 420 eV | 114 | one point | +1 | −787.09647 | 1.328 1.439 1.690 5.876 |
| VASP | supercell | pbesol | 420 eV | 114 | one point | +1 | −787.09650 | 1.330 1.442 1.699 5.876 |
| VASP | supercell | pbesol | 420 eV | 114 | one point | +1 | −787.09507 | 1.331 1.433 1.682 5.875 |
| VASP | supercell | pbesol | 420 eV | 114 | one point | +1 | −786.85806 | 1.306 1.484 5.893 6.457; 1.339 1.363 1.398 2.401 |
| VASP | supercell | pbesol | 420 eV | 114 | one point | +3 | −789.72195 | 1.210 1.226 1.254 1.688 |
| VASP | supercell | pbesol | 420 eV | 114 | one point | +3 | −789.72048 | 1.211 1.225 1.252 1.685 |
| VASP | supercell | pbesol | 420 eV | 114 | one point | +3 | −789.71398 | 1.218 1.242 1.268 1.702 |
| VASP | supercell | pbesol | 420 eV | 114 | one point | -3 | −770.33152 | 4.517 5.805 6.378 6.564 |
| VASP | supercell | pbesol | 420 eV | 114 | one point | -3 | −770.33172 | 4.537 5.806 6.380 6.568 |
| VASP | supercell | pbesol | 420 eV | 114 | one point | -3 | −770.33537 | 4.537 5.804 6.379 6.565 |
| VASP | supercell | pbesol | 420 eV | 114 | one point | -3 | −770.33257 | 4.540 5.806 6.378 6.566 |
| VASP | supercell | pbesol | 420 eV | 114 | one point | -3 | −770.38113 | 4.224 5.814 6.362 6.569 |
| VASP | supercell | pbesol | 420 eV | 114 | one point | -2 | −776.17526 | 4.540 5.827 6.397 6.589; 4.439 4.544 5.875 6.443 |
| VASP | supercell | pbesol | 420 eV | 114 | one point | -2 | −776.17363 | 4.538 5.825 6.396 6.589; 4.447 4.542 5.873 6.442 |
| VASP | supercell | pbesol | 420 eV | 114 | one point |  | −785.26744 | 1.440 1.520 5.891 6.465; 1.663 1.832 2.293 5.897 |
| VASP | supercell | pbesol | 420 eV | 114 | one point |  | −785.40307 | 1.449 1.721 5.892 6.452; 1.455 1.621 2.743 5.896 |
| VASP | supercell | pbesol | 420 eV | 114 | one point |  | −785.26609 | 1.443 1.519 5.892 6.467; 1.665 1.831 2.292 5.898 |
| VASP | supercell | pbesol | 420 eV | 114 | one point | +2 | −788.47822 | 1.237 1.264 1.702 5.876; 1.272 1.289 1.339 1.702 |
| VASP | supercell | pbesol | 420 eV | 114 | one point | +2 | −788.47783 | 1.237 1.265 1.701 5.877; 1.272 1.290 1.340 1.702 |
| VASP | supercell | r2scan+rvv10 | 420 eV | 114 | one point |  | −1029.34389 | 0.954 0.975 6.169 6.745 |
| VASP | supercell | r2scan+rvv10 | 420 eV | 114 | one point | -1 | −1025.39996 | 4.466 4.548 6.207 6.780 |
| VASP | supercell | r2scan+rvv10 | 420 eV | 114 | one point | +1 | −1030.12467 | 0.989 1.105 1.435 6.197 |
| VASP | supercell | r2scan+rvv10 | 420 eV | 114 | one point |  | −1028.93699 | 1.081 1.138 6.218 6.783; 1.091 1.153 3.004 6.223 |
| VASP | supercell | pbesol | 420 eV | 114 | one point |  | −785.14058 | 1.295 1.318 5.839 6.410 |
| VASP | supercell | r2scan+rvv10 | 420 eV | 114 | one point |  | −1028.16759 | 1.067 1.082 6.135 6.701; 1.070 1.082 1.395 6.168 |
